# The linear electro-optic effect: Dy3V3Pb2F32, polymorph S1

The nominal charges in Dy3V3Pb2F32 are Dy +3, V +5, Pb +4 and F -1.

The modes are from r²SCAN+rVV10, and the response to a field from r²SCAN, in our DFT code. The log of the vibrations tells of the 4f electrons.

A field changes the inverse of ε∞ by r times the field, which is the linear electro-optic effect. In a field too fast for the crystal to change its shape, r has two parts. The electrons' is −4d/n⁴ along a principal axis, from the second-harmonic tensor d that was calculated with the piezoelectricity. In pm/V, with the light's pairs xx, yy, zz, yz, xz and xy as rows and the field along x, y and z as columns, it is:

```
 0.505   0.261   0.056
-0.119   0.194  -0.076
 0.041  -0.005   0.058
 0.035  -0.077  -0.005
 0.052   0.035   0.041
 0.260  -0.121   0.035
```

The ions' part comes from modes that both carry a dipole p and have a Raman tensor R. A field E moves the mode by p·E/ω², which changes ε∞ by 4πR/V times that. The dipoles and tensors are those calculated for the infrared and Raman spectra. Each mode gives the following to r₁₁, the largest entry of the whole, and to its own largest entry, in pm/V:

| cm⁻¹ | Symmetry | Size of p (e/√amu) | Size of R (Å²/√amu) | To r₁₁ | Its largest |
| --- | --- | --- | --- | --- | --- |
| 36.6 | A | 0.0152 | 0.136 | -0.0041 | 0.0694 |
| 43.1 | A | 0.0404 | 0.087 | -0.0003 | 0.0897 |
| 48.2 | A | 0.0436 | 0.109 | -0.0088 | 0.1190 |
| 54.6 | A | 0.0778 | 0.119 | 0.0068 | 0.1948 |
| 60.9 | A | 0.0653 | 0.151 | 0.0157 | 0.1942 |
| 65.2 | A | 0.0431 | 0.257 | 0.0151 | 0.1674 |
| 70.1 | A | 0.1060 | 0.103 | 0.0486 | 0.0760 |
| 72.3 | A | 0.0586 | 0.249 | 0.0480 | 0.1391 |
| 78.3 | A | 0.1063 | 0.220 | 0.1365 | 0.1641 |
| 81.2 | A | 0.0831 | 0.195 | -0.0054 | 0.1918 |
| 84.1 | A | 0.1497 | 0.214 | 0.1043 | 0.3290 |
| 88.1 | A | 0.1010 | 0.191 | -0.0044 | 0.1552 |
| 91.3 | A | 0.1449 | 0.123 | 0.0189 | 0.0749 |
| 92.6 | A | 0.1852 | 0.117 | -0.0612 | 0.1104 |
| 96.2 | A | 0.1231 | 0.157 | 0.0206 | 0.0987 |
| 97.7 | A | 0.0833 | 0.134 | 0.0493 | 0.0609 |
| 101.3 | A | 0.2505 | 0.192 | -0.0854 | 0.2809 |
| 103.1 | A | 0.2180 | 0.193 | 0.1296 | 0.1539 |
| 106.1 | A | 0.0892 | 0.183 | 0.0866 | 0.0866 |
| 107.1 | A | 0.0446 | 0.183 | -0.0134 | 0.0483 |
| 111.0 | A | 0.2308 | 0.118 | 0.0064 | 0.1384 |
| 115.2 | A | 0.1343 | 0.138 | -0.0013 | 0.0588 |
| 120.3 | A | 0.2304 | 0.257 | -0.1556 | 0.2976 |
| 121.9 | A | 0.2083 | 0.235 | -0.0981 | 0.1999 |
| 127.5 | A | 0.2806 | 0.178 | 0.0873 | 0.1459 |
| 129.3 | A | 0.1426 | 0.296 | 0.1004 | 0.1040 |
| 131.4 | A | 0.2032 | 0.220 | 0.0311 | 0.1374 |
| 134.4 | A | 0.2671 | 0.181 | -0.0184 | 0.1213 |
| 135.9 | A | 0.2598 | 0.188 | 0.0344 | 0.1309 |
| 144.9 | A | 0.3843 | 0.223 | 0.0014 | 0.1849 |
| 146.2 | A | 0.2078 | 0.175 | 0.0552 | 0.0574 |
| 148.7 | A | 0.2460 | 0.268 | -0.0839 | 0.0973 |
| 151.5 | A | 0.0968 | 0.279 | -0.0098 | 0.0842 |
| 153.0 | A | 0.4900 | 0.203 | 0.0445 | 0.1665 |
| 162.0 | A | 0.2812 | 0.144 | -0.0739 | 0.1049 |
| 168.0 | A | 0.2735 | 0.193 | 0.0436 | 0.0878 |
| 171.6 | A | 0.3281 | 0.258 | -0.0529 | 0.1413 |
| 173.5 | A | 0.3670 | 0.264 | 0.0285 | 0.1847 |
| 175.7 | A | 0.1592 | 0.563 | -0.0070 | 0.1724 |
| 179.9 | A | 0.2165 | 0.369 | 0.1289 | 0.1289 |
| 187.1 | A | 0.1111 | 0.546 | 0.0045 | 0.0794 |
| 188.5 | A | 0.1770 | 0.377 | -0.0325 | 0.1400 |
| 199.3 | A | 0.1894 | 0.574 | -0.0019 | 0.0827 |
| 201.0 | A | 0.2170 | 0.333 | 0.0440 | 0.0609 |
| 203.7 | A | 0.3330 | 0.332 | 0.0226 | 0.1045 |
| 209.2 | A | 0.1316 | 0.671 | 0.1301 | 0.1301 |
| 213.8 | A | 0.2313 | 0.424 | -0.0660 | 0.1094 |
| 215.8 | A | 0.3057 | 0.378 | -0.0409 | 0.0804 |
| 218.3 | A | 0.0989 | 0.437 | -0.0117 | 0.0289 |
| 220.9 | A | 0.1386 | 0.413 | -0.0095 | 0.0534 |
| 225.1 | A | 0.1211 | 0.471 | -0.0207 | 0.0596 |
| 228.8 | A | 0.1466 | 0.550 | -0.0533 | 0.0533 |
| 233.9 | A | 0.0952 | 0.685 | -0.0066 | 0.0801 |
| 237.2 | A | 0.2009 | 0.425 | 0.0127 | 0.0776 |
| 243.6 | A | 0.4780 | 0.464 | 0.0029 | 0.2297 |
| 246.3 | A | 0.3083 | 0.650 | -0.0030 | 0.1594 |
| 254.7 | A | 0.2954 | 0.417 | -0.0053 | 0.0724 |
| 258.8 | A | 0.3474 | 0.430 | -0.0024 | 0.1238 |
| 260.3 | A | 0.3045 | 0.458 | 0.0056 | 0.0880 |
| 266.4 | A | 0.4014 | 0.393 | -0.0577 | 0.0733 |
| 275.9 | A | 0.3940 | 0.331 | 0.0017 | 0.0847 |
| 279.8 | A | 0.3827 | 0.615 | -0.0385 | 0.1385 |
| 285.4 | A | 0.1972 | 0.276 | 0.0018 | 0.0430 |
| 291.3 | A | 0.2357 | 0.238 | 0.0012 | 0.0252 |
| 296.0 | A | 0.3174 | 0.438 | 0.0337 | 0.0999 |
| 298.5 | A | 0.3373 | 0.579 | 0.0731 | 0.1122 |
| 301.5 | A | 0.1959 | 0.537 | -0.0026 | 0.0471 |
| 304.2 | A | 0.2949 | 0.679 | -0.0023 | 0.1174 |
| 305.2 | A | 0.2404 | 0.370 | 0.0322 | 0.0322 |
| 309.3 | A | 0.0656 | 0.979 | 0.0023 | 0.0334 |
| 314.1 | A | 0.3101 | 0.381 | 0.0122 | 0.0557 |
| 317.6 | A | 0.1107 | 0.914 | -0.0198 | 0.0483 |
| 319.6 | A | 0.1775 | 1.344 | 0.0633 | 0.0779 |
| 323.1 | A | 0.3172 | 0.569 | -0.0195 | 0.0812 |
| 323.1 | A | 0.2528 | 0.980 | 0.0105 | 0.1003 |
| 328.8 | A | 0.0592 | 0.866 | -0.0052 | 0.0179 |
| 333.0 | A | 0.0879 | 1.010 | 0.0037 | 0.0375 |
| 333.8 | A | 0.0715 | 1.066 | 0.0162 | 0.0343 |
| 341.2 | A | 0.1215 | 1.460 | -0.0148 | 0.0506 |
| 343.8 | A | 0.2627 | 1.127 | -0.1804 | 0.1804 |
| 347.9 | A | 0.2769 | 0.843 | 0.0249 | 0.1103 |
| 350.6 | A | 0.1622 | 0.698 | -0.0033 | 0.0390 |
| 351.6 | A | 0.2252 | 0.669 | -0.0317 | 0.0360 |
| 353.3 | A | 0.1805 | 1.777 | 0.0503 | 0.1063 |
| 357.6 | A | 0.1666 | 1.449 | -0.0250 | 0.0755 |
| 373.6 | A | 0.2351 | 0.364 | -0.0061 | 0.0288 |
| 388.3 | A | 0.1082 | 0.893 | -0.0001 | 0.0337 |
| 404.8 | A | 0.2664 | 0.419 | 0.0164 | 0.0348 |
| 411.4 | A | 0.4756 | 0.358 | -0.0276 | 0.0504 |
| 421.7 | A | 0.2224 | 0.766 | 0.0066 | 0.0603 |
| 429.2 | A | 0.1076 | 0.618 | -0.0003 | 0.0161 |
| 431.1 | A | 0.5059 | 1.177 | -0.0978 | 0.1215 |
| 441.5 | A | 0.6562 | 0.509 | -0.0119 | 0.0645 |
| 450.5 | A | 0.4739 | 0.662 | 0.0017 | 0.0794 |
| 462.3 | A | 0.5062 | 0.621 | -0.0064 | 0.0641 |
| 469.0 | A | 0.3883 | 0.974 | -0.0665 | 0.0679 |
| 476.4 | A | 0.5877 | 1.178 | 0.1025 | 0.1224 |
| 481.4 | A | 0.9614 | 0.695 | -0.0320 | 0.1752 |
| 497.5 | A | 0.5268 | 0.794 | 0.0499 | 0.1104 |
| 499.4 | A | 0.9333 | 0.426 | -0.0205 | 0.0747 |
| 510.6 | A | 0.3306 | 0.967 | -0.0033 | 0.0556 |
| 546.1 | A | 0.3841 | 0.736 | -0.0037 | 0.0439 |
| 561.0 | A | 0.5117 | 2.730 | 0.0272 | 0.2328 |
| 573.0 | A | 0.4458 | 3.354 | 0.0128 | 0.2586 |
| 583.9 | A | 0.3261 | 1.712 | 0.0258 | 0.0911 |
| 629.9 | A | 0.7542 | 1.477 | 0.0026 | 0.1301 |
| 646.8 | A | 0.5327 | 3.644 | -0.0501 | 0.2219 |
| 674.0 | A | 0.8463 | 2.357 | -0.1053 | 0.2191 |
| 683.4 | A | 0.2692 | 2.794 | 0.0099 | 0.1004 |
| 739.4 | A | 0.8026 | 1.223 | -0.0771 | 0.0771 |
| 748.0 | A | 0.9527 | 1.178 | 0.0172 | 0.0804 |
| 754.1 | A | 0.7130 | 2.472 | 0.1944 | 0.1944 |
| 764.4 | A | 0.4225 | 3.259 | 0.0594 | 0.1101 |
| 766.9 | A | 0.3239 | 2.513 | -0.0216 | 0.0912 |
| 779.0 | A | 0.8802 | 1.229 | -0.0075 | 0.1249 |
| 792.1 | A | 0.3466 | 1.446 | 0.0058 | 0.0398 |
| 809.4 | A | 0.2484 | 3.320 | -0.0170 | 0.0784 |

Together with the electrons' part, the tensor at zero strain is:

```
 0.935   0.506   0.493
-0.612   0.654   0.435
-0.020  -0.250   0.272
-0.055  -0.161  -0.095
 0.158   0.131   0.229
 0.319  -0.139   0.020
```

So r₁₁ is 0.505 from the electrons plus 0.430 from the ions, or 0.935 pm/V. The bound on d gives an error of 0.023, an error of 0.429 Å² in each atom's Raman slopes 0.426, the tests of the frequencies 0.001 and the error of ε∞ 0.009, which is 0.427 in quadrature. A slow field also strains the crystal, which adds a part that isn't included. The light's frequency is taken as zero.

The error bars are numerical, and rounded up. They leave out the functional's own error, which is usually the larger, and all effects of temperature.
